# A search for the whole electrode reaction for S1: CeV3SbF20

Its self-consistent runs, the preliminary ones and those for corrections included. Energies and band edges depend on the cutoff and k-points, and different programs and functionals share no zero
| Program | Functional | Cutoff (eV) | Cell | Å³/atom | k-points | Energy (eV) | Pressure (GPa) | Largest force (eV/Å) |
| --- | --- | --- | --- | --- | --- | --- | --- | --- |
| VASP | r2scan+rvv10 (spin) | 500 | Sb1F5 | 14.772 | 11 | −53.83589 |  | 0.1006 |
| VASP | r2scan+rvv10 | 600 | Sb1F5 | 13.246 | 9 | −53.86921 | −0.037 | 0.0068 |
| VASP | r2scan+rvv10 | 600 | Sb1F5 | 13.246 | 42 | −53.87094 | 0.016 | 0.0086 |
| VASP | r2scan+rvv10 (spin) | 500 | Sb16F64 | 15.546 | 4 | −784.14560 |  | 0.1457 |
| VASP | r2scan+rvv10 | 600 | Sb16F64 | 15.085 | 3 | −783.97351 | 0.046 | 0.0108 |
| VASP | r2scan+rvv10 | 600 | Sb16F64 | 15.085 | 9 | −783.97576 | 0.038 | 0.0107 |
| VASP | r2scan+rvv10 (spin) | 500 | V2F8 | 12.833 | 16 | −85.36349 |  | 0.4376 |
| VASP | r2scan+rvv10 (spin) | 600 | V2F8 | 11.939 | 10 | −85.44828 | 0.031 | 0.0085 |
| VASP | r2scan+rvv10 | 500 | V2F8 | 11.939 | 16 | −84.23729 |  | 0.2111 |
| VASP | r2scan+rvv10 (spin) | 500 | V2F8 | 11.939 | 16 | −85.43526 |  | 0.0110 |
| VASP | r2scan+rvv10 (spin) | 500 | V2F8 | 11.939 | 16 | −85.44692 |  | 0.0308 |
| VASP | r2scan+rvv10 (spin) | 500 | V4F16 | 11.939 | 8 | −170.87920 |  | 0.0230 |
| VASP | r2scan+rvv10 (spin) | 500 | V2F8 | 11.939 | 16 | −85.42978 |  | 0.0276 |
| VASP | r2scan+rvv10 (spin) | 500 | V4F16 | 11.939 | 8 | −170.90248 |  | 0.0382 |
| VASP | r2scan+rvv10 (spin) | 500 | V4F16 | 11.939 | 10 | −170.87105 |  | 0.0351 |
| VASP | r2scan+rvv10 (spin) | 500 | V2F8 | 11.939 | 16 | −85.43452 |  | 0.0120 |
| VASP | r2scan+rvv10 (spin) | 600 | V4F16 | 11.939 | 30 | −170.92324 | −0.018 | 0.0387 |
| VASP | r2scan+rvv10 (spin) | 500 | Li1F1 | 8.176 | 20 | −13.27824 |  | 0.0000 |
| VASP | r2scan+rvv10 | 600 | Li1F1 | 7.865 | 16 | −13.28396 | 0.098 | 0.0000 |
| VASP | r2scan+rvv10 | 600 | Li1F1 | 7.865 | 56 | −13.28395 | −0.220 | 0.0000 |
| VASP | r2scan+rvv10 (spin) | 500 | Ce4Sb4Li4 | 25.154 | 9 | −251.02261 |  | 0.0626 |
| VASP | r2scan+rvv10 (spin) | 600 | Ce4Sb4Li4 | 25.000 | 10 | −251.93034 | 0.013 | 0.0120 |
| VASP | r2scan+rvv10 | 500 | Ce4Sb4Li4 | 25.000 | 24 | −249.49729 |  | 0.2263 |
| VASP | r2scan+rvv10 (spin) | 500 | Ce4Sb4Li4 | 25.000 | 24 | −251.88705 |  | 0.0206 |
| VASP | r2scan+rvv10 (spin) | 500 | Ce4Sb4Li4 | 25.000 | 24 | −250.84965 |  | 0.1172 |
| VASP | r2scan+rvv10 (spin) | 500 | Ce4Sb4Li4 | 25.000 | 24 | −250.95683 |  | 0.1213 |
| VASP | r2scan+rvv10 (spin) | 500 | Ce4Sb4Li4 | 25.000 | 24 | −251.51077 |  | 0.1728 |
| VASP | r2scan+rvv10 (spin) | 500 | Ce8Sb8Li8 | 25.000 | 20 | −503.31619 |  | 0.1593 |
| VASP | r2scan+rvv10 (spin) | 500 | Ce4Sb4Li4 | 25.000 | 26 | −251.88858 |  | 0.0214 |
| VASP | r2scan+rvv10 (spin) | 500 | Ce8Sb8Li8 | 25.000 | 26 | −503.14880 |  | 0.1495 |
| VASP | r2scan+rvv10 (spin) | 500 | Ce8Sb8Li8 | 25.000 | 20 | −503.10114 |  | 0.1543 |
| VASP | r2scan+rvv10 (spin) | 600 | Ce4Sb4Li4 | 25.000 | 39 | −251.94472 | 0.000 | 0.0184 |
| VASP | r2scan+rvv10 (spin) | 500 | V1 | 13.264 | 20 | −15.78391 |  | 0.0000 |
| VASP | r2scan+rvv10 (spin) | 600 | V1 | 13.171 | 56 | −15.80144 | 0.164 | 0.0000 |
| VASP | r2scan+rvv10 (spin) | 600 | V1 | 13.171 | 56 | −15.80144 | 0.167 | 0.0000 |
| VASP | r2scan+rvv10 (spin) | 500 | V1 | 13.171 | 120 | −15.79178 |  | 0.0000 |
| VASP | r2scan+rvv10 | 500 | V1 | 13.171 | 120 | −15.79178 |  | 0.0000 |
| VASP | r2scan+rvv10 (spin) | 500 | V2 | 13.171 | 70 | −31.56998 |  | 0.0000 |
| VASP | r2scan+rvv10 | 500 | V1 | 13.171 | 125 | −15.78635 |  | 0.0000 |
| VASP | r2scan+rvv10 (spin) | 500 | V2 | 13.171 | 333 | −31.57490 |  | 0.0000 |
| VASP | r2scan+rvv10 | 500 | V1 | 13.171 | 145 | −15.78752 |  | 0.0000 |
| VASP | r2scan+rvv10 | 600 | V1 | 13.171 | 286 | −15.80211 | −0.008 | 0.0000 |
